# Phonons of KMgF3 in DFT: K12Mg4Zn3Sn5F36

Calculated with VASP (r²SCAN+rVV10) and phonopy.

## The displacements

| Run | Atom | Displacement (Å) | Energy above the undisplaced cell (meV) | Restoring force over displacement (eV/Å²) | Electronic steps |
| --- | --- | --- | --- | --- | --- |
| 1 | F 1 | 0.0141 0.0141 0.0000 | 0.72 | 8.309 | 8 |
| 2 | Mg 49 | 0.0141 0.0141 0.0000 | 2.15 | 13.134 | 13 |
| 3 | K 65 | 0.0141 0.0141 0.0000 | 0.52 | 3.427 | 8 |
| 4 | F 1 | −0.0141 −0.0141 0.0000 | 0.72 | 8.302 | 8 |
| 5 | Mg 49 | −0.0141 −0.0141 0.0000 | 2.15 | 13.136 | 8 |
| 6 | K 65 | −0.0141 −0.0141 0.0000 | 0.52 | 3.456 | 8 |

## The run that the report quotes

```
DAV:   2    -0.620421929901E+03    0.92062E-01   -0.61167E-01  1008   0.420E+00    0.253E+00
DAV:   3    -0.620406039283E+03    0.15891E-01   -0.57046E-02  1088   0.786E-01    0.186E+00
DAV:   4    -0.620397884560E+03    0.81547E-02   -0.93787E-03  1008   0.294E-01    0.411E-01
DAV:   5    -0.620396540918E+03    0.13436E-02   -0.81834E-03  1024   0.196E-01    0.392E-01
DAV:   6    -0.620396668796E+03   -0.12788E-03   -0.43879E-04  1048   0.874E-02    0.209E-01
DAV:   7    -0.620396547805E+03    0.12099E-03   -0.35827E-04  1000   0.767E-02    0.281E-02
DAV:   8    -0.620396548138E+03   -0.33328E-06   -0.14736E-05   768   0.159E-02
   1 F= -.62039655E+03 E0= -.62039655E+03  d E =-.176695E-26
```

```
  FREE ENERGIE OF THE ION-ELECTRON SYSTEM (eV)
  ---------------------------------------------------
  free  energy   TOTEN  =      -620.39654814 eV

  energy  without entropy=     -620.39654814  energy(sigma->0) =     -620.39654814
 POSITION                                       TOTAL-FORCE (eV/Angst)
 -----------------------------------------------------------------------------------
     15.81948      1.97744     -0.00000        -0.015031     -0.050343     -0.000000
      3.95487      1.97744      0.00000         0.006077      0.004794      0.000000
      7.90974      1.97744     -0.00000         0.000413      0.002549      0.000000
     11.86461      1.97744      0.00000         0.001898     -0.004963      0.000000
     15.81948      5.93231      0.00000         0.000479      0.002442      0.000000
     19.77435      5.93231     -0.00000         0.006118      0.004768      0.000000
      7.90974      5.93231      0.00000        -0.014400     -0.058190     -0.000000
     11.86461      5.93231     -0.00000         0.001855     -0.004967     -0.000000
      7.90974      1.97744     -3.95487        -0.001049     -0.000061      0.002092
     11.86461      1.97744     -3.95487         0.001101     -0.000038      0.001854
      7.90974      1.97744      3.95487        -0.001049     -0.000061     -0.002092
     11.86461      1.97744      3.95487         0.001101     -0.000038     -0.001854
     15.81948      5.93231      3.95487        -0.001037     -0.000132      0.002102
     11.86461      5.93231     -3.95487         0.001097      0.000035     -0.001895
     15.81948      5.93231     -3.95487        -0.001037     -0.000132     -0.002102
     11.86461      5.93231      3.95487         0.001097      0.000035      0.001895
      7.90974      0.00000     -5.93231        -0.014736     -0.014736     -0.000489
      3.95487      0.00000      1.97744         0.003965     -0.001028      0.004891
      7.90974      0.00000      1.97744         0.000434      0.000434      0.000053
     11.86461      0.00000      1.97744         0.004006     -0.001054     -0.004869
     15.81948      3.95487      1.97744        -0.001028      0.003965      0.004891
     11.86461      3.95487     -5.93231         0.002952      0.002952     -0.000018
      7.90974      3.95487      1.97744        -0.001054      0.004006     -0.004869
     11.86461      3.95487      1.97744        -0.000784     -0.000784     -0.000019
      7.90974      0.00000     -1.97744         0.000434      0.000434     -0.000053
     11.86461      0.00000     -1.97744         0.004006     -0.001054      0.004869
      7.90974      0.00000      5.93231        -0.014736     -0.014736      0.000489
      3.95487      0.00000     -1.97744         0.003965     -0.001028     -0.004891
      7.90974      3.95487     -1.97744        -0.001054      0.004006      0.004869
     11.86461      3.95487     -1.97744        -0.000784     -0.000784      0.000019
     15.81948      3.95487     -1.97744        -0.001028      0.003965     -0.004891
     11.86461      3.95487      5.93231         0.002952      0.002952      0.000018
      1.97744      0.00000      0.00000        -0.050343     -0.015031     -0.000000
      5.93231      0.00000     -0.00000         0.002442      0.000479      0.000000
      9.88718      0.00000      0.00000         0.002549      0.000413      0.000000
     13.84205      0.00000     -0.00000        -0.058190     -0.014400     -0.000000
     17.79692      3.95487     -0.00000         0.004794      0.006077      0.000000
      5.93231      3.95487      0.00000         0.004768      0.006118      0.000000
      9.88718      3.95487     -0.00000        -0.004963      0.001898     -0.000000
     13.84205      3.95487      0.00000        -0.004967      0.001855     -0.000000
      9.88718      0.00000     -3.95487        -0.000061     -0.001049      0.002092
      5.93231      0.00000      3.95487        -0.000132     -0.001037      0.002102
      9.88718      0.00000      3.95487        -0.000061     -0.001049     -0.002092
      5.93231      0.00000     -3.95487        -0.000132     -0.001037     -0.002102
      9.88718      3.95487     -3.95487        -0.000038      0.001101      0.001854
     13.84205      3.95487     -3.95487         0.000035      0.001097     -0.001895
      9.88718      3.95487      3.95487        -0.000038      0.001101     -0.001854
     13.84205      3.95487      3.95487         0.000035      0.001097      0.001895
      7.89560      7.89560      0.00000         0.185766      0.185766      0.000000
      3.95487      0.00000      0.00000        -0.018487      0.001914      0.000000
      7.90974      0.00000      0.00000        -0.002431     -0.002431      0.000000
     11.86461      0.00000     -0.00000        -0.018576      0.002027      0.000000
     15.81948      3.95487     -0.00000         0.001914     -0.018487      0.000000
      3.95487      3.95487      0.00000        -0.008437     -0.008437      0.000000
      7.90974      3.95487      0.00000         0.002027     -0.018576     -0.000000
     11.86461      3.95487      0.00000         0.004549      0.004549      0.000000
      7.90974      0.00000     -3.95487         0.001982      0.001982     -0.000037
      3.95487      0.00000      3.95487        -0.001954      0.001538     -0.006490
      7.90974      0.00000      3.95487         0.001982      0.001982      0.000037
      3.95487      0.00000     -3.95487        -0.001954      0.001538      0.006490
      7.90974      3.95487     -3.95487         0.001538     -0.001954     -0.006490
     11.86461      3.95487     -3.95487        -0.001520     -0.001520      0.000023
      7.90974      3.95487      3.95487         0.001538     -0.001954      0.006490
     11.86461      3.95487      3.95487        -0.001520     -0.001520     -0.000023
      9.88718      1.97744     -5.93231        -0.008115     -0.008115     -0.014004
      5.93231      1.97744      1.97744        -0.001632     -0.002038      0.000064
      9.88718      1.97744      1.97744        -0.000330     -0.000330      0.002245
     13.84205      1.97744      1.97744         0.005636      0.005988     -0.000047
     17.79692      5.93231      1.97744        -0.002038     -0.001632      0.000064
     13.84205      5.93231     -5.93231        -0.008001     -0.008001      0.013506
      9.88718      5.93231      1.97744         0.005988      0.005636     -0.000047
     13.84205      5.93231      1.97744        -0.000136     -0.000136     -0.001861
      9.88718      1.97744     -1.97744        -0.000330     -0.000330     -0.002245
     13.84205      1.97744     -1.97744         0.005636      0.005988      0.000047
      9.88718      1.97744      5.93231        -0.008115     -0.008115      0.014004
      5.93231      1.97744     -1.97744        -0.001632     -0.002038     -0.000064
      9.88718      5.93231     -1.97744         0.005988      0.005636      0.000047
     13.84205      5.93231     -1.97744        -0.000136     -0.000136      0.001861
     17.79692      5.93231     -1.97744        -0.002038     -0.001632     -0.000064
     13.84205      5.93231      5.93231        -0.008001     -0.008001     -0.013506
 -----------------------------------------------------------------------------------
    total drift:                               -0.000927     -0.000928      0.000000
```

## Frequencies at the wave vectors that the supercell holds, in THz

(0.500, 0.500, 0.500): 2.97 2.97 2.97 4.66 4.66 4.66 8.75 8.75 8.75 11.20 11.20 12.29 12.29 12.29 15.73

(0.500, 0.500, 0.000): 3.06 4.02 4.41 4.41 6.50 6.50 6.55 6.55 6.76 9.32 11.22 12.89 12.89 14.85 14.95

(−0.250, −0.250, 0.250): 3.58 3.58 4.53 4.74 4.90 4.90 7.20 7.34 7.34 9.86 9.86 11.14 13.78 13.78 16.83

(0.000, 0.000, 0.500): 3.97 3.97 4.12 4.12 5.47 6.23 6.53 6.53 7.19 8.26 8.26 13.94 14.24 14.91 14.91

Further known sources of error: the phonons' missing dipole–dipole term.
